# A search for the first reaction for F1-1: Lu6GeAu

Its self-consistent runs, the preliminary ones and those for corrections included. Energies and band edges depend on the cutoff and k-points, and different programs and functionals share no zero
| Program | Functional | Cutoff (eV) | Cell | Å³/atom | k-points | Energy (eV) | Pressure (GPa) | Largest force (eV/Å) |
| --- | --- | --- | --- | --- | --- | --- | --- | --- |
| VASP | r2scan+rvv10 (spin) | 500 | Lu8Au4 | 23.827 | 10 | −504.61817 |  | 0.2517 |
| VASP | r2scan+rvv10 | 600 | Lu8Au4 | 24.023 | 12 | −504.72582 | −0.119 | 0.0033 |
| VASP | r2scan+rvv10 (spin) | 500 | Lu8Au4 | 24.023 | 24 | −504.65566 |  | 0.0167 |
| VASP | r2scan+rvv10 | 500 | Lu8Au4 | 24.023 | 24 | −504.65564 |  | 0.0161 |
| VASP | r2scan+rvv10 | 600 | Lu8Au4 | 24.023 | 39 | −504.70073 | −0.160 | 0.0161 |
| VASP | r2scan+rvv10 (spin) | 500 | Lu10Ge6 | 22.751 | 6 | −468.22270 |  | 0.0757 |
| VASP | r2scan+rvv10 (spin) | 600 | Lu10Ge6 | 22.595 | 9 | −468.26580 | 0.117 | 0.0100 |
| VASP | r2scan+rvv10 (spin) | 600 | Lu10Ge6 | 22.593 | 9 | −468.26577 | 0.120 | 0.0106 |
| VASP | r2scan+rvv10 (spin) | 500 | Lu10Ge6 | 22.595 | 12 | −468.20030 |  | 0.0264 |
| VASP | r2scan+rvv10 | 500 | Lu10Ge6 | 22.595 | 12 | −468.20021 |  | 0.0359 |
| VASP | r2scan+rvv10 | 600 | Lu10Ge6 | 22.595 | 20 | −468.22580 | 0.204 | 0.0277 |
| VASP | r2scan+rvv10 (spin) | 500 | Lu8Pt4 | 22.576 | 10 | −515.20348 |  | 0.2870 |
| VASP | r2scan+rvv10 | 600 | Lu8Pt4 | 22.899 | 12 | −515.23999 | −0.038 | 0.0056 |
| VASP | r2scan+rvv10 (spin) | 500 | Lu8Pt4 | 22.899 | 24 | −515.19735 |  | 0.0414 |
| VASP | r2scan+rvv10 | 500 | Lu8Pt4 | 22.899 | 24 | −515.19736 |  | 0.0411 |
| VASP | r2scan+rvv10 | 600 | Lu8Pt4 | 22.899 | 40 | −515.23515 | −0.087 | 0.0352 |
